# A search for the first decomposition for S17: YMnCNO3

Its self-consistent runs, the preliminary ones and those for corrections included. Energies and band edges depend on the cutoff and k-points, and different programs and functionals share no zero
| Program | Functional | Cutoff (eV) | Cell | Å³/atom | k-points | Energy (eV) | Pressure (GPa) | Largest force (eV/Å) |
| --- | --- | --- | --- | --- | --- | --- | --- | --- |
| VASP | r2scan+rvv10 (spin) | 500 | N4 | 22.291 | 15 | −36.05273 |  | 0.8849 |
| VASP | r2scan+rvv10 | 600 | N4 | 20.298 | 9 | −36.10098 | 0.019 | 0.0264 |
| VASP | r2scan+rvv10 | 600 | N4 | 20.020 | 9 | −36.10134 | 0.048 | 0.0305 |
| VASP | r2scan+rvv10 | 600 | N4 | 20.020 | 39 | −36.10165 | −0.016 | 0.0299 |
| VASP | r2scan+rvv10 (spin) | 500 | Y2Mn2O6 | 12.485 | 10 | −137.46508 |  | 0.0338 |
| VASP | r2scan+rvv10 (spin) | 600 | Y2Mn2O6 | 12.420 | 14 | −137.48269 | 0.006 | 0.0021 |
| VASP | r2scan+rvv10 (spin) | 500 | Y2Mn2O6 | 12.420 | 20 | −137.47040 |  | 0.0016 |
| VASP | r2scan+rvv10 (spin) | 500 | Y2Mn2O6 | 12.420 | 20 | −137.46937 |  | 0.0035 |
| VASP | r2scan+rvv10 (spin) | 500 | Y4Mn4O12 | 12.420 | 26 | −275.03192 |  | 0.0662 |
| VASP | r2scan+rvv10 (spin) | 600 | Y4Mn4O12 | 12.420 | 24 | −275.06579 | −1.036 | 0.0686 |
| VASP | r2scan+rvv10 (spin) | 500 | Mn16O24 | 10.415 | 4 | −453.12808 |  | 4.1524 |
| VASP | r2scan+rvv10 (spin) | 600 | Mn16O24 | 10.373 | 4 | −480.54114 | −0.032 | 0.0268 |
| VASP | r2scan+rvv10 (spin) | 500 | Mn16O24 | 10.373 | 7 | −478.94513 |  | 0.3859 |
| VASP | r2scan+rvv10 (spin) | 500 | Mn16O24 | 10.373 | 7 | −480.37060 |  | 0.0351 |
| VASP | r2scan+rvv10 (spin) | 500 | Mn16O24 | 10.373 | 14 | −479.34909 |  | 0.3764 |
| VASP | r2scan+rvv10 (spin) | 600 | Mn16O24 | 10.336 | 10 | −479.96024 | 0.020 | 0.0298 |
| VASP | r2scan+rvv10 (spin) | 600 | Mn16O24 | 10.373 | 11 | −480.52869 | −0.057 | 0.0256 |
| VASP | r2scan+rvv10 (spin) | 600 | Mn16O24 | 10.336 | 21 | −479.96026 | 0.036 | 0.0289 |
| VASP | r2scan+rvv10 (spin) | 500 | Y12C6O30 | 12.148 | 4 | −623.73055 |  | 0.2732 |
| VASP | r2scan+rvv10 | 600 | Y12C6O30 | 12.010 | 4 | −623.84258 | 0.033 | 0.0328 |
| VASP | r2scan+rvv10 | 600 | Y12C6O30 | 12.010 | 14 | −623.84400 | 0.036 | 0.0332 |
| VASP | r2scan+rvv10 (spin) | 500 | Y4C2N4O4 | 13.938 | 10 | −193.19170 |  | 0.2455 |
| VASP | r2scan+rvv10 | 600 | Y4C2N4O4 | 13.799 | 5 | −193.21413 | 0.102 | 0.0046 |
| VASP | r2scan+rvv10 | 600 | Y4C2N4O4 | 13.799 | 20 | −193.21730 | 0.094 | 0.0064 |
| VASP | r2scan+rvv10 | 600 | C1O2 | 650.000 | 1 | −25.19198 | −0.000 | 0.0070 |
| VASP | r2scan+rvv10 | 600 | C1O2 | 650.000 | 1 | −25.19197 | −0.000 | 0.0072 |
| VASP | r2scan+rvv10 (spin) | 500 | Mn1N1 | 9.319 | 16 | −26.23013 |  | 0.0000 |
| VASP | r2scan+rvv10 (spin) | 600 | Mn1N1 | 9.189 | 47 | −26.25809 | 0.049 | 0.0000 |
| VASP | r2scan+rvv10 (spin) | 500 | Mn2N2 | 9.189 | 144 | −52.73777 |  | 0.0000 |
| VASP | r2scan+rvv10 (spin) | 500 | Mn1N1 | 9.189 | 104 | −26.24740 |  | 0.0000 |
| VASP | r2scan+rvv10 (spin) | 500 | Mn1N1 | 9.189 | 84 | −26.24663 |  | 0.0000 |
| VASP | r2scan+rvv10 (spin) | 500 | Mn2N2 | 9.189 | 144 | −51.90851 |  | 0.0000 |
| VASP | r2scan+rvv10 (spin) | 500 | Mn4N4 | 9.189 | 89 | −105.03356 |  | 0.0000 |
| VASP | r2scan+rvv10 (spin) | 500 | Mn1N1 | 9.189 | 119 | −26.24880 |  | 0.0000 |
| VASP | r2scan+rvv10 (spin) | 500 | Mn4N4 | 9.189 | 98 | −104.74776 |  | 0.8227 |
| VASP | r2scan+rvv10 (spin) | 600 | Mn2N2 | 9.164 | 30 | −52.77361 | −0.189 | 0.0000 |
| VASP | r2scan+rvv10 (spin) | 600 | Mn2N2 | 9.164 | 275 | −52.75892 | −0.917 | 0.0000 |
| VASP | r2scan+rvv10 (spin) | 500 | Mn2C2N4 | 11.329 | 14 | −90.28684 |  | 0.1658 |
| VASP | r2scan+rvv10 (spin) | 600 | Mn2C2N4 | 11.425 | 14 | −90.33160 | −0.067 | 0.0007 |
| VASP | r2scan+rvv10 (spin) | 600 | Mn2C2N4 | 11.425 | 42 | −90.33407 | −0.075 | 0.0066 |
| VASP | r2scan+rvv10 (spin) | 500 | Mn2C2N4 | 11.425 | 16 | −90.51616 |  | 0.2350 |
| VASP | r2scan+rvv10 (spin) | 500 | Mn2C2N4 | 11.425 | 16 | −90.29184 |  | 0.0428 |
| VASP | r2scan+rvv10 (spin) | 500 | Mn4C4N8 | 11.425 | 22 | −180.76461 |  | 0.0428 |
| VASP | r2scan+rvv10 (spin) | 500 | Mn2C2N4 | 11.425 | 18 | −90.29085 |  | 0.0433 |
| VASP | r2scan+rvv10 (spin) | 500 | Mn4C4N8 | 11.425 | 22 | −180.99130 |  | 0.1613 |
| VASP | r2scan+rvv10 (spin) | 600 | Mn2C2N4 | 11.187 | 10 | −90.57082 | −0.209 | 0.0331 |
| VASP | r2scan+rvv10 (spin) | 600 | Mn2C2N4 | 11.187 | 36 | −90.57318 | −0.226 | 0.0349 |
| VASP | r2scan+rvv10 (spin) | 500 | Y2C1N2O2 | 13.941 | 12 | −96.60263 |  | 0.2627 |
| VASP | r2scan+rvv10 | 600 | Y2C1N2O2 | 13.795 | 7 | −96.61913 | 0.109 | 0.0072 |
| VASP | r2scan+rvv10 | 600 | Y2C1N2O2 | 13.795 | 31 | −96.61739 | 0.107 | 0.0073 |
| VASP | r2scan+rvv10 (spin) | 500 | Y16O24 | 14.932 | 3 | −616.49369 |  | 0.0348 |
| VASP | r2scan+rvv10 | 600 | Y16O24 | 14.838 | 3 | −616.45415 | 0.051 | 0.0034 |
| VASP | r2scan+rvv10 | 600 | Y16O24 | 14.838 | 7 | −616.45542 | 0.046 | 0.0034 |
| VASP | r2scan+rvv10 (spin) | 500 | Mn5N4O1 | 9.668 | 14 | −130.41259 |  | 0.2662 |
| VASP | r2scan+rvv10 (spin) | 600 | Mn5N4O1 | 9.445 | 21 | −130.36823 | 0.080 | 0.0308 |
| VASP | r2scan+rvv10 (spin) | 500 | Mn5N4O1 | 9.445 | 59 | −129.89142 |  | 0.7379 |
| VASP | r2scan+rvv10 (spin) | 500 | Mn5N4O1 | 9.445 | 59 | −130.37865 |  | 0.1006 |
| VASP | r2scan+rvv10 (spin) | 500 | Mn5N4O1 | 9.445 | 59 | −130.11599 |  | 0.6968 |
| VASP | r2scan+rvv10 (spin) | 500 | Mn5N4O1 | 9.445 | 59 | −130.72210 |  | 0.7266 |
| VASP | r2scan+rvv10 (spin) | 500 | Mn10N8O2 | 9.445 | 48 | −258.64231 |  | 0.6825 |
| VASP | r2scan+rvv10 (spin) | 500 | Mn5N4O1 | 9.445 | 59 | −130.55530 |  | 0.4388 |
| VASP | r2scan+rvv10 (spin) | 500 | Mn10N8O2 | 9.445 | 41 | −261.82094 |  | 0.3536 |
| VASP | r2scan+rvv10 (spin) | 500 | Mn5N4O1 | 9.445 | 59 | −129.93925 |  | 0.8503 |
| VASP | r2scan+rvv10 (spin) | 500 | Mn10N8O2 | 9.445 | 46 | −260.24551 |  | 0.8667 |
| VASP | r2scan+rvv10 (spin) | 500 | Mn10N8O2 | 9.445 | 41 | −260.23368 |  | 0.5258 |
| VASP | r2scan+rvv10 (spin) | 500 | Mn10N8O2 | 9.445 | 46 | −259.69298 |  | 0.7200 |
| VASP | r2scan+rvv10 (spin) | 600 | Mn10N8O2 | 9.447 | 15 | −261.96625 | 0.053 | 0.0349 |
| VASP | r2scan+rvv10 (spin) | 600 | Mn10N8O2 | 9.447 | 60 | −261.94746 | −0.302 | 0.0848 |
| VASP | r2scan+rvv10 (spin) | 500 | Mn6O8 | 11.164 | 8 | −171.78657 |  | 0.0314 |
| VASP | r2scan+rvv10 (spin) | 600 | Mn6O8 | 11.203 | 8 | −171.84262 | −0.046 | 0.0088 |
| VASP | r2scan+rvv10 (spin) | 600 | Mn6O8 | 11.203 | 21 | −171.84262 | −0.049 | 0.0092 |
| VASP | r2scan+rvv10 (spin) | 500 | Mn6O8 | 11.203 | 12 | −172.09122 |  | 0.2442 |
| VASP | r2scan+rvv10 (spin) | 500 | Mn6O8 | 11.203 | 12 | −171.78898 |  | 0.0216 |
| VASP | r2scan+rvv10 (spin) | 500 | Mn6O8 | 11.203 | 12 | −172.17910 |  | 0.1269 |
| VASP | r2scan+rvv10 (spin) | 500 | Mn6O8 | 11.203 | 18 | −172.27445 |  | 0.2002 |
| VASP | r2scan+rvv10 (spin) | 600 | Mn6O8 | 11.008 | 8 | −172.36942 | 0.027 | 0.0119 |
